# Optical properties: Yb2Os3S8O24, polymorph S8

The nominal charges in Yb2Os3S8O24 are Yb +2, Os +4, S +4 and O -2.

Optical properties of Yb2Os3S8O24 in polymorph S8
Structure: S8 (P1), 37 atoms
Spins: collinear, with opposed sublattices, the lowest order found in this cell; U − J: Yb 5.7 eV, Os 1.4 eV, as calculated in VASP for this composition (for Yb chosen within the range tried to match HSE06's gap; for Os chosen within the range tried to match half of HSE06's gap)
No gap as relaxed, with no U and the relaxation's own spin order: S8 (P1)
Method: independent electrons in r²SCAN+rVV10+U, with no shift
Left out: excitons, local fields (not in the ±; a field response has them), transitions that need a phonon, spin–orbit coupling in the spectrum, bands over 29 eV up, transitions within an open shell
Not converged: absorption just above the edge, and so its onset
Not converged with the k-mesh: the permittivity and index
Not converged with the k-mesh: the birefringence
Not in the ±: the edges were sought only at the meshes' points, so the gaps are upper limits
No result: HSE06
No result: spin–orbit coupling
Not in the ±: the coarser mesh has a higher valence top and a lower conduction bottom, narrowing r²SCAN+rVV10+U's gap from 0.44 to 0.38 eV (S8 (P1))


VASP, diagonal of the static dielectric tensor before the shift (principal values and birefringence use the whole tensor)
     E(ev)        X           Y           Z
    0.000000    5.911849    7.801246    4.212010
mean from a separate sum over the same dipoles, which the values below use: 5.96

Direct transitions in r²SCAN+rVV10+U, with oscillator strengths f along x, y, z
lowest: 0.447 eV at Γ in spin 2, (Os d 64% and O p 23%) → (Yb f 98%), f = 0.0007, 0.0000, 0.0016
lowest with f ≥ 0.05: 0.658 eV at Γ in spin 2, (Os d 64% and O p 23%) → (Os d 73% and S p 14%), f = 0.1869, 0.2359, 0.0021

First and highest prominent peaks of the mean ε₂ below 10 eV
0.72 eV: 2.50, Os d → Os d 43% and O p → Os d 13%
1.82 eV: 4.50, Os d → Os d 51% and O p → Os d 15%
2.24 eV: 4.15, Os d → Os d 46% and O p → Os d 17%

Highest prominent peak of the loss function below 25 eV
2.6 eV: 0.26
at the end of that range it is higher, 1.21, so that peak isn't the main loss
the last 2 eV aren't reliable (no local fields, and the bands are running out)

Colour of daylight after 10 µm (CIELAB)
L* 0, a* 0, b* 0

Values (± is the change between k-meshes, and at least the last digit)
Gap in r²SCAN+rVV10+U (eV): 0.44
Mean electronic permittivity: 5.96 ± 17.35
Most that the missing bands could add to it, by the sum rule: 0.35
Mean permittivity with no shift: 5.96
Mean index at 5000 nm: 2.406 ± 2.479
Birefringence at 5000 nm without local fields: 1.335 ± 7.440
Energy at which absorption first reaches 1 per µm (eV): 0.58 ± 0.13
Absorption 0.5 eV above the least direct gap (1/µm): 1.3 ± 5.1

Wall time and hardware
r²SCAN+rVV10+U, self-consistent (for the spectrum; the 3 passes that it took to settle the electrons), in VASP at 600 eV, 37 atoms of S8 (P1), 14 k-points, 186 bands: 7701 s on 60 CPU cores (Intel(R) Xeon(R) Processor)
r²SCAN+rVV10+U, self-consistent (for the spectrum), in VASP at 600 eV, 37 atoms of S8 (P1), 14 k-points, 195 bands: 2342 s on 60 CPU cores (Intel(R) Xeon(R) Processor)
r²SCAN+rVV10+U, dielectric function at the held density (for the spectrum), in VASP at 600 eV, 37 atoms of S8 (P1), 4 k-points, 320 bands: 126 s on 60 CPU cores (Intel(R) Xeon(R) Processor)
r²SCAN+rVV10+U, dielectric function at the held density (for the spectrum), in VASP at 600 eV, 37 atoms of S8 (P1), 14 k-points, 360 bands: 594 s on 60 CPU cores (Intel(R) Xeon(R) Processor)
r²SCAN+rVV10+U, dipoles at single k-points at the held density (for the spectrum), in VASP at 600 eV, 37 atoms of S8 (P1), 2 k-points, 240 bands: 120 s on 60 CPU cores (Intel(R) Xeon(R) Processor)

Further known sources of error: the limited number of empty bands.
